# Thermal conductivity of the lattice: RbVPo3, polymorph S5

The DFT runs are in VASP (r²SCAN+rVV10).

The nominal charges in RbVPo3 are Rb +1, V +5 and Po -2.

DFT's structure of S5 here is the one relaxed without spin. The later calculation from the structure with moments replaces this one.

Thermal conductivity of the lattice of polymorph S5, from three-phonon and isotope scattering in PET-MAD (phono3py, relaxation times, with the terms between branches)
| T (K) | Mean over directions (W/(m K)) | Share from coherence between branches |
| --- | --- | --- |
| 100 | 0.428 | 29% |
| 200 | 0.302 | 47% |
| 300 | 0.251 | 57% |
| 600 | 0.191 | 71% |
| 900 | 0.168 | 78% |

At 300 K, in W/(m K)
| Mean | Error bar | Along a | Along b | Along c | Mean with 30 nm grains |
| --- | --- | --- | --- | --- | --- |
| 0.25 | ±0.08 | 0.0903 | 0.259 | 0.237 | 0.238 |

Sources of the error bar of S5, added in quadrature
| Source | Arithmetic | Change (W/(m K)) |
| --- | --- | --- |
| Mesh, carried on to an endless one | (0.251 − 0.246)/(∛(324/120) − 1) | 0.013 |
| Range of the constants | 0.322 − 0.246 | 0.076 |
| The potential against DFT, in the particle part | 0.108 × (0.81²/0.85^3.5 − 1) | 0.017 |
| The potential against DFT, in the coherence | 0.143 × (1/√0.85 − 1) | 0.012 |

Diffusivity κ/C and effusivity √(κC) of S5, from the mean conductivity and the harmonic heat capacity
| T (K) | κ (W/(m K)) | C (MJ/(m³ K)) | Diffusivity (mm²/s) | Effusivity (W √s/(m² K)) |
| --- | --- | --- | --- | --- |
| 100 | 0.428 | 0.921 | 0.465 | 630 |
| 300 | 0.251 | 1.06 | 0.238 | 510 |
| 600 | 0.191 | 1.07 | 0.178 | 450 |

The modes of S5 at 300 K, with medians weighted by the heat carried as particles
| Median frequency (THz) | Speed (km/s) | Lifetime (ps) | Mean free path (nm) |
| --- | --- | --- | --- |
| 0.6 | 1.27 | 1.7 | 1.5 |

Anharmonicity of S5
| T (K) | Width ÷ frequency, capped at 100%, mean by heat capacity | Heat capacity in overdamped modes | Anharmonic share of the rms force |
| --- | --- | --- | --- |
| 100 | 3.2% | 0.0% | 19% |
| 300 | 9.4% | 0.0% | 32% |
| 600 | 18.6% | 0.1% | 46% |

The potential's forces over r²SCAN+rVV10's, in a shaken cell of S5
| Part | Ratio | Rms miss |
| --- | --- | --- |
| Harmonic | 0.85 | 30% |
| Anharmonic | 0.81 | 30% |

Limits and warnings
The bar is the mean's alone, and covers the mesh and the range of the third-order constants, and the potential's difference from DFT. It doesn't cover the harmonic supercell's size, four-phonon scattering, the shift of frequencies with temperature or defects, which may matter more.
In S5 a shorter range for the third-order constants changes the value by 31%, so it isn't converged in that range.
In S5 the modes' widths at 300 K average 9% of their frequencies, counting none as over 100%, and modes wider than their frequency hold 0.0% of the heat capacity. The theory takes the widths to be small, so the value is far rougher than its bar.
For these phonons DFT's structure of S5 was relaxed afresh in PET-MAD, which changed it by 5.1% in volume and up to 0.45 Å in an atom's place. The phonons are those of the result, which can differ from the search's structure too.
With the force constants interpolated between the supercell's own wave vectors, S5 has imaginary modes down to 0.05i THz, which are left out of any sum that meets them. At q = (−1/9, −1/9, 2/9) in the conventional cell's reciprocal axes, interpolation gives 0.05i THz, and a supercell that holds that wave vector gives 0.11 THz. So that mode is an artefact of the interpolation.
In S5 46% of the rms force at 600 K isn't harmonic, so its values at that temperature and above are rough.
For Rb in S5 42% of the rms force isn't harmonic at 300 K, so that element's motion is rough from there.
No separate long-range electric term is added to the phonons, so the splitting of longitudinal from transverse optical modes is missing at Γ and rough near it.
The values are for a perfect crystal, and assume that the phase survives at each temperature.

Potential
The potential here is PET-MAD (pet-mad-s v1.6.0), an open one that learned r²SCAN and covers these elements. It has no spin–orbit coupling, and no bar covers that. Po is given a mass of 208.98, and the heat and damage of radioactive decay are left out.

Wall time and hardware
The test of anharmonicity, the third-order constants and phono3py's three runs, in PET-MAD, for S5 (20 atoms in the cell): 849 s on 60 CPU cores, of which the potential used 32.
Three self-consistent points with forces in r²SCAN+rVV10 (VASP, without symmetry), for S5 (20 atoms in the cell): 42 min on 16 CPU cores.


